# A set of vacancies for S1: LuGa2W3

Its self-consistent runs, the preliminary ones and those for corrections included. Energies and band edges depend on the cutoff and k-points, and different programs and functionals share no zero
| Program | Functional | Cutoff (eV) | Cell | Å³/atom | k-points | Energy (eV) | Pressure (GPa) | Largest force (eV/Å) |
| --- | --- | --- | --- | --- | --- | --- | --- | --- |
| Our DFT code | r2scan+rvv10 | 500 | Lu4W12Ga8 | 17.092 | 10 | −214016.48479 | −0.013 | 0.1071 |
| Our DFT code | r2scan+rvv10 | 500 | Lu4W12Ga8 | 17.083 | 33 | −214016.55146 | 0.005 | 0.0023 |
| Our DFT code | r2scan+rvv10 | 500 | Lu4W12Ga8 | 17.083 | 72 | −214016.53933 | −0.001 | 0.0530 |
| Our DFT code | r2scan+rvv10 | 500 | Lu15W48Ga32 | 17.263 | 6 | −841322.52026 | −0.627 | 0.0122 |
| Our DFT code | r2scan+rvv10 (spin) | 500 | Lu15W48Ga32 | 17.263 | 6 | −841322.52026 | −0.627 | 0.0122 |
| Our DFT code | r2scan+rvv10 | 500 | Lu15W48Ga32 | 17.263 | 6 | −841322.38308 | −0.473 | 0.0104 |
| Our DFT code | r2scan+rvv10 (spin) | 500 | Lu15W48Ga32 | 17.263 | 6 | −841322.38308 | −0.473 | 0.0104 |
| Our DFT code | r2scan+rvv10 | 500 | Lu4W12Ga8 | 17.083 | 118 | −214016.54502 | −0.008 | 0.0429 |
| Our DFT code | r2scan+rvv10 | 500 | Lu4W12Ga8 | 17.083 | 39 | −214016.54101 |  |  |
| Our DFT code | r2scan+rvv10 | 500 | Lu4W12Ga8 | 17.083 | 18 | −214016.53263 | −0.002 | 0.0428 |
| Our DFT code | r2scan+rvv10 | 500 | Lu15W48Ga32 | 17.263 | 32 | −841322.48382 | −0.615 | 0.0391 |
| Our DFT code | r2scan+rvv10 | 500 | Lu15W48Ga32 | 17.263 | 32 | −841322.34474 | −0.462 | 0.0384 |
| Our DFT code | r2scan+rvv10 | 500 | Lu16W48Ga32 | 17.083 | 6 | −856066.13166 | −0.006 | 0.0019 |
| Our DFT code | r2scan+rvv10 | 500 | Lu16W47Ga32 | 17.263 | 6 | −845668.98913 | −0.645 | 0.0187 |
| Our DFT code | r2scan+rvv10 (spin) | 500 | Lu16W47Ga32 | 17.263 | 6 | −845668.98913 | −0.645 | 0.0187 |
| Our DFT code | r2scan+rvv10 | 500 | Lu16W47Ga32 | 17.263 | 6 | −845668.96444 | −0.689 | 0.0050 |
| Our DFT code | r2scan+rvv10 (spin) | 500 | Lu16W47Ga32 | 17.263 | 6 | −845668.96444 | −0.689 | 0.0050 |
| Our DFT code | r2scan+rvv10 | 500 | Lu16W47Ga32 | 17.263 | 32 | −845669.00245 | −0.635 | 0.0556 |
| Our DFT code | r2scan+rvv10 | 500 | Lu16W47Ga32 | 17.263 | 32 | −845668.97118 | −0.681 | 0.0415 |
| Our DFT code | r2scan+rvv10 | 500 | Lu16W48Ga32 | 17.083 | 6 | −856066.13160 | −0.005 | 0.0057 |
| Our DFT code | r2scan+rvv10 | 500 | Lu16W48Ga31 | 17.263 | 6 | −852275.54164 | −0.595 | 0.0062 |
| Our DFT code | r2scan+rvv10 (spin) | 500 | Lu16W48Ga31 | 17.263 | 6 | −852275.54164 | −0.595 | 0.0062 |
| Our DFT code | r2scan+rvv10 | 500 | Lu16W48Ga31 | 17.263 | 6 | −852275.52480 | −0.597 | 0.0061 |
| Our DFT code | r2scan+rvv10 (spin) | 500 | Lu16W48Ga31 | 17.263 | 6 | −852275.52480 | −0.597 | 0.0061 |
| Our DFT code | r2scan+rvv10 | 500 | Lu16W48Ga31 | 17.263 | 6 | −852274.57359 | −0.638 | 0.0136 |
| Our DFT code | r2scan+rvv10 (spin) | 500 | Lu16W48Ga31 | 17.263 | 6 | −852274.57359 | −0.638 | 0.0138 |
| Our DFT code | r2scan+rvv10 (spin) | 500 | Lu16W48Ga31 | 17.263 | 6 | −852274.57359 | −0.638 | 0.0137 |
| Our DFT code | r2scan+rvv10 | 500 | Lu16W48Ga31 | 17.263 | 32 | −852275.48915 | −0.585 | 0.0200 |
| Our DFT code | r2scan+rvv10 | 500 | Lu16W48Ga31 | 17.263 | 32 | −852275.48811 | −0.590 | 0.0268 |
| Our DFT code | r2scan+rvv10 | 500 | Lu16W48Ga32 | 17.083 | 6 | −856066.13131 | 0.002 | 0.0199 |

Further known sources of error: forms, sites, paths or phases that the search missed.
